# Thermodynamic integration for S3: TlPd2Cl5

Its self-consistent runs, the preliminary ones and those for corrections included. Energies and band edges depend on the cutoff and k-points, and different programs and functionals share no zero
| Program | Functional | Cutoff (eV) | Cell | Å³/atom | k-points | Energy (eV) | Pressure (GPa) | Largest force (eV/Å) |
| --- | --- | --- | --- | --- | --- | --- | --- | --- |
| VASP | r2scan+rvv10 | 600 | Tl2Pd4Cl10 | 23.811 | 18 | −260.22442 | 0.111 | 0.0184 |
| VASP | r2scan+rvv10 | 600 | Tl4Pd8Cl20 | 24.087 | 6 | −519.05456 | 0.783 | 1.5432 |
| VASP | r2scan+rvv10 | 600 | Tl4Pd8Cl20 | 32.156 | 4 | −505.10508 | −1.783 | 4.1574 |
| VASP | r2scan+rvv10 | 600 | Tl2Pd4Cl10 | 27.030 | 7 | −250.70370 | 2.344 | 4.1481 |
| VASP | r2scan+rvv10 | 600 | Tl4Pd8Cl20 | 32.083 | 4 | −502.25805 | −0.639 | 5.4780 |
| VASP | r2scan+rvv10 | 600 | Tl4Pd8Cl20 | 27.855 | 6 | −507.35394 | −0.160 | 2.8201 |
| VASP | r2scan+rvv10 | 600 | Tl4Pd8Cl20 | 29.290 | 4 | −507.94011 | −1.299 | 3.3527 |
| VASP | r2scan+rvv10 | 600 | Tl2Pd4Cl10 | 26.167 | 7 | −258.27076 | −0.367 | 3.2625 |
| VASP | r2scan+rvv10 | 600 | Tl4Pd8Cl20 | 25.993 | 4 | −516.21164 | −1.805 | 1.8158 |
| VASP | r2scan+rvv10 | 600 | Tl4Pd8Cl20 | 35.228 | 6 | −499.68201 | −0.204 | 5.2966 |
| VASP | r2scan+rvv10 | 600 | Tl4Pd8Cl20 | 25.743 | 4 | −515.09821 | 0.719 | 3.8682 |
| VASP | r2scan+rvv10 | 600 | Tl2Pd4Cl10 | 32.262 | 7 | −252.01709 | −1.118 | 2.7306 |
| VASP | r2scan+rvv10 | 600 | Tl4Pd8Cl20 | 24.555 | 4 | −518.34860 | −0.408 | 1.8769 |
| VASP | r2scan+rvv10 | 600 | Tl4Pd8Cl20 | 23.910 | 6 | −519.31928 | −0.435 | 1.5560 |
| VASP | r2scan+rvv10 | 600 | Tl4Pd8Cl20 | 25.621 | 4 | −518.36267 | −1.439 | 2.3333 |
| VASP | r2scan+rvv10 | 600 | Tl2Pd4Cl10 | 27.417 | 7 | −255.49078 | −0.120 | 2.5634 |
| VASP | r2scan+rvv10 | 600 | Tl4Pd8Cl20 | 26.760 | 4 | −504.95484 | 2.003 | 3.3190 |
| VASP | r2scan+rvv10 | 600 | Tl4Pd8Cl20 | 27.911 | 6 | −505.06055 | −1.201 | 3.4953 |
